# Tests for magnetic moments: Mg5Sb4S2O9

The nominal charges in Mg5Sb4S2O9 are Mg +2, Sb +3, S -2 and O -2.

Our DFT code, spin-polarised r²SCAN, polymorph F1 (state F1-1), seeded moments: parallel (some lines and columns)
Crystal: 20 atoms, lattice volume = 332.523 Å³
Starting moments: Σ|m| = 20 μB on 20 of 20 sites
SCF iter   1: F=-42567.551787 eV  dr2=1.38e1  M=0.000 μB ∫|m|=2.499 μB
SCF iter   2: F=-42571.268850 eV  dr2=5.73e0  M=0.000 μB ∫|m|=1.805 μB
SCF iter  10: F=-42573.113427 eV  dr2=1.20e-5  M=0.000 μB ∫|m|=0.048 μB
SCF iter  18: F=-42573.113578 eV  dr2=5.34e-11  M=0.000 μB ∫|m|=0.000 μB
SCF converged after 18 iterations
Magnetization: 0.0000 μB (88.0000 up, 88.0000 down)
Absolute magnetization: 0.0000 μB (∫|ρ↑−ρ↓|, with the PAW one-centre terms)
E sigma→0 (E₀):  -42573.113578 eV

Our DFT code, spin-polarised r²SCAN, polymorph F1 (state F1-1), seeded moments: opposed 1 (some lines and columns)
Crystal: 20 atoms, lattice volume = 332.523 Å³
Starting moments: Σ|m| = 20 μB on 20 of 20 sites
SCF iter   1: F=-42567.217509 eV  dr2=1.37e1  M=0.000 μB ∫|m|=3.104 μB
SCF iter   2: F=-42571.060336 eV  dr2=5.68e0  M=0.000 μB ∫|m|=2.477 μB
SCF iter  10: F=-42573.113283 eV  dr2=1.06e-5  M=0.000 μB ∫|m|=0.069 μB
SCF iter  19: F=-42573.113578 eV  dr2=1.49e-11  M=0.000 μB ∫|m|=0.000 μB
SCF converged after 19 iterations
Magnetization: 0.0000 μB (88.0000 up, 88.0000 down)
Absolute magnetization: 0.0000 μB (∫|ρ↑−ρ↓|, with the PAW one-centre terms)
E sigma→0 (E₀):  -42573.113578 eV

Our DFT code, spin-polarised r²SCAN, polymorph F1 (state F1-1), seeded moments: opposed 2 (some lines and columns)
Crystal: 20 atoms, lattice volume = 332.523 Å³
Starting moments: Σ|m| = 20 μB on 20 of 20 sites
SCF iter   1: F=-42567.292275 eV  dr2=1.37e1  M=0.000 μB ∫|m|=2.879 μB
SCF iter   2: F=-42571.091315 eV  dr2=5.67e0  M=0.000 μB ∫|m|=2.291 μB
SCF iter  10: F=-42573.113274 eV  dr2=1.09e-5  M=0.000 μB ∫|m|=0.069 μB
SCF iter  19: F=-42573.113578 eV  dr2=1.46e-11  M=0.000 μB ∫|m|=0.000 μB
SCF converged after 19 iterations
Magnetization: 0.0000 μB (88.0000 up, 88.0000 down)
Absolute magnetization: 0.0000 μB (∫|ρ↑−ρ↓|, with the PAW one-centre terms)
E sigma→0 (E₀):  -42573.113578 eV

Our DFT code, spin-polarised r²SCAN, polymorph F3 (state F3-1), seeded moments: parallel (some lines and columns)
Crystal: 20 atoms, lattice volume = 310.419 Å³
Starting moments: Σ|m| = 20 μB on 20 of 20 sites
SCF iter   1: F=-42567.504975 eV  dr2=1.36e1  M=0.000 μB ∫|m|=2.487 μB
SCF iter   2: F=-42570.903143 eV  dr2=6.06e0  M=0.000 μB ∫|m|=1.793 μB
SCF iter  10: F=-42572.971372 eV  dr2=1.34e-5  M=0.000 μB ∫|m|=0.044 μB
SCF iter  18: F=-42572.971501 eV  dr2=5.39e-11  M=0.000 μB ∫|m|=0.000 μB
SCF converged after 18 iterations
Magnetization: 0.0000 μB (88.0000 up, 88.0000 down)
Absolute magnetization: 0.0000 μB (∫|ρ↑−ρ↓|, with the PAW one-centre terms)
E sigma→0 (E₀):  -42572.971501 eV

Our DFT code, spin-polarised r²SCAN, polymorph F3 (state F3-1), seeded moments: opposed 1 (some lines and columns)
Crystal: 20 atoms, lattice volume = 310.419 Å³
Starting moments: Σ|m| = 20 μB on 20 of 20 sites
SCF iter   1: F=-42567.147365 eV  dr2=1.35e1  M=0.000 μB ∫|m|=3.143 μB
SCF iter   2: F=-42570.674873 eV  dr2=6.03e0  M=0.000 μB ∫|m|=2.504 μB
SCF iter  10: F=-42572.971231 eV  dr2=1.96e-5  M=0.000 μB ∫|m|=0.063 μB
SCF iter  19: F=-42572.971501 eV  dr2=1.08e-11  M=0.000 μB ∫|m|=0.000 μB
SCF converged after 19 iterations
Magnetization: 0.0000 μB (88.0000 up, 88.0000 down)
Absolute magnetization: 0.0000 μB (∫|ρ↑−ρ↓|, with the PAW one-centre terms)
E sigma→0 (E₀):  -42572.971501 eV

Our DFT code, spin-polarised r²SCAN, polymorph F3 (state F3-1), seeded moments: opposed 2 (some lines and columns)
Crystal: 20 atoms, lattice volume = 310.419 Å³
Starting moments: Σ|m| = 20 μB on 20 of 20 sites
SCF iter   1: F=-42567.209140 eV  dr2=1.35e1  M=0.000 μB ∫|m|=2.845 μB
SCF iter   2: F=-42570.717052 eV  dr2=6.02e0  M=0.000 μB ∫|m|=2.273 μB
SCF iter  10: F=-42572.971225 eV  dr2=2.32e-5  M=0.000 μB ∫|m|=0.065 μB
SCF iter  19: F=-42572.971501 eV  dr2=1.08e-11  M=0.000 μB ∫|m|=0.000 μB
SCF converged after 19 iterations
Magnetization: 0.0000 μB (88.0000 up, 88.0000 down)
Absolute magnetization: 0.0000 μB (∫|ρ↑−ρ↓|, with the PAW one-centre terms)
E sigma→0 (E₀):  -42572.971501 eV

Our DFT code, spin-polarised r²SCAN, polymorph S11, seeded moments: parallel (some lines and columns)
Crystal: 20 atoms, lattice volume = 314.404 Å³
Starting moments: Σ|m| = 20 μB on 20 of 20 sites
SCF iter   1: F=-42567.850859 eV  dr2=1.33e1  M=0.000 μB ∫|m|=2.506 μB
SCF iter   2: F=-42571.011545 eV  dr2=6.05e0  M=0.000 μB ∫|m|=1.809 μB
SCF iter  10: F=-42573.001682 eV  dr2=1.89e-5  M=0.000 μB ∫|m|=0.033 μB
SCF iter  18: F=-42573.001763 eV  dr2=2.03e-11  M=0.000 μB ∫|m|=0.000 μB
SCF converged after 18 iterations
Magnetization: 0.0000 μB (88.0000 up, 88.0000 down)
Absolute magnetization: 0.0000 μB (∫|ρ↑−ρ↓|, with the PAW one-centre terms)
E sigma→0 (E₀):  -42573.001763 eV

Our DFT code, spin-polarised r²SCAN, polymorph S11, seeded moments: opposed 1 (some lines and columns)
Crystal: 20 atoms, lattice volume = 314.404 Å³
Starting moments: Σ|m| = 20 μB on 20 of 20 sites
SCF iter   1: F=-42567.496189 eV  dr2=1.33e1  M=0.000 μB ∫|m|=3.158 μB
SCF iter   2: F=-42570.781552 eV  dr2=6.02e0  M=0.000 μB ∫|m|=2.522 μB
SCF iter  10: F=-42573.001595 eV  dr2=3.58e-5  M=0.000 μB ∫|m|=0.048 μB
SCF iter  19: F=-42573.001763 eV  dr2=5.98e-12  M=0.000 μB ∫|m|=0.000 μB
SCF converged after 19 iterations
Magnetization: 0.0000 μB (88.0000 up, 88.0000 down)
Absolute magnetization: 0.0000 μB (∫|ρ↑−ρ↓|, with the PAW one-centre terms)
E sigma→0 (E₀):  -42573.001763 eV

Our DFT code, spin-polarised r²SCAN, polymorph S11, seeded moments: opposed 2 (some lines and columns)
Crystal: 20 atoms, lattice volume = 314.404 Å³
Starting moments: Σ|m| = 20 μB on 20 of 20 sites
SCF iter   1: F=-42567.570656 eV  dr2=1.32e1  M=0.000 μB ∫|m|=2.875 μB
SCF iter   2: F=-42570.820547 eV  dr2=6.02e0  M=0.000 μB ∫|m|=2.284 μB
SCF iter  10: F=-42573.001557 eV  dr2=4.09e-5  M=0.000 μB ∫|m|=0.052 μB
SCF iter  19: F=-42573.001763 eV  dr2=7.99e-12  M=0.000 μB ∫|m|=0.000 μB
SCF converged after 19 iterations
Magnetization: 0.0000 μB (88.0000 up, 88.0000 down)
Absolute magnetization: 0.0000 μB (∫|ρ↑−ρ↓|, with the PAW one-centre terms)
E sigma→0 (E₀):  -42573.001763 eV
